# A search for the easiest sulfiding for F1-1: Mg5Sn4O2F14

Its self-consistent runs, the preliminary ones and those for corrections included. Energies and band edges depend on the cutoff and k-points, and different programs and functionals share no zero
| Program | Functional | Cutoff (eV) | Cell | Å³/atom | k-points | Energy (eV) | Pressure (GPa) | Largest force (eV/Å) |
| --- | --- | --- | --- | --- | --- | --- | --- | --- |
| VASP | r2scan+rvv10 (spin) | 500 | Mg2F4 | 10.788 | 20 | −42.61829 |  | 0.0567 |
| VASP | r2scan+rvv10 | 600 | Mg2F4 | 10.663 | 16 | −42.62235 | −0.072 | 0.0026 |
| VASP | r2scan+rvv10 | 600 | Mg2F4 | 10.663 | 63 | −42.62247 | −0.071 | 0.0030 |
| VASP | r2scan+rvv10 (spin) | 500 | Sn8F16 | 18.086 | 6 | −297.78426 |  | 0.1090 |
| VASP | r2scan+rvv10 | 600 | Sn8F16 | 16.643 | 6 | −297.94441 | 0.045 | 0.0163 |
| VASP | r2scan+rvv10 | 600 | Sn8F16 | 16.643 | 20 | −297.94744 | 0.075 | 0.0169 |
| VASP | r2scan+rvv10 (spin) | 500 | Sn2O4 | 12.091 | 15 | −83.33456 |  | 0.0493 |
| VASP | r2scan+rvv10 | 600 | Sn2O4 | 12.034 | 12 | −83.33603 | −0.226 | 0.0032 |
| VASP | r2scan+rvv10 | 600 | Sn2O4 | 12.034 | 42 | −83.34061 | −0.148 | 0.0051 |
| VASP | r2scan+rvv10 | 600 | S1H2 | 650.000 | 1 | −14.82476 | −0.001 | 0.0001 |
| VASP | r2scan+rvv10 | 600 | S1H2 | 650.000 | 1 | −14.82476 | −0.001 | 0.0002 |
| VASP | r2scan+rvv10 | 600 | O1H2 | 650.000 | 1 | −15.06425 | −0.002 | 0.0013 |
| VASP | r2scan+rvv10 | 600 | O1H2 | 650.000 | 1 | −15.06427 | −0.002 | 0.0012 |
| VASP | r2scan+rvv10 (spin) | 500 | Sn4S4 | 25.515 | 10 | −132.72158 |  | 0.0251 |
| VASP | r2scan+rvv10 | 600 | Sn4S4 | 24.642 | 8 | −132.74427 | 0.025 | 0.0031 |
| VASP | r2scan+rvv10 | 600 | Sn4S4 | 24.642 | 27 | −132.76721 | 0.039 | 0.0609 |
| VASP | r2scan+rvv10 (spin) | 500 | Mg2F4 | 10.794 | 15 | −42.63151 |  | 0.0286 |
| VASP | r2scan+rvv10 | 600 | Mg2F4 | 10.663 | 12 | −42.62252 | −0.068 | 0.0003 |
| VASP | r2scan+rvv10 | 600 | Mg2F4 | 10.663 | 42 | −42.62253 | −0.066 | 0.0005 |
| VASP | r2scan+rvv10 (spin) | 500 | Sn12O24 | 12.013 | 6 | −499.65001 |  | 0.0407 |
| VASP | r2scan+rvv10 | 600 | Sn12O24 | 11.934 | 6 | −499.66321 | 0.078 | 0.0116 |
| VASP | r2scan+rvv10 | 600 | Sn12O24 | 11.934 | 18 | −499.67825 | 0.047 | 0.0098 |
| VASP | r2scan+rvv10 (spin) | 500 | Sn16O4F24 | 19.535 | 4 | −578.66340 |  | 0.0851 |
| VASP | r2scan+rvv10 | 600 | Sn16O4F24 | 18.435 | 4 | −578.75719 | −0.009 | 0.0161 |
| VASP | r2scan+rvv10 | 600 | Sn16O4F24 | 18.435 | 12 | −578.76104 | −0.007 | 0.0170 |
